# More states and competing phases in DFT: Rb2Sr2AsN

DFT here is VASP in r²SCAN+rVV10.

S601, as DFT relaxed it:
P1; a 7.099, b 14.631, c 15.213, α 67.3, β 89.6, γ 89.7
Rb 0.729 0.907 0.605
Rb 0.229 0.147 0.364
Rb 0.929 0.133 0.575
Rb 0.415 0.894 0.416
Rb 0.997 0.691 0.639
Rb 0.534 0.972 0.812
Rb 0.718 0.154 0.359
Rb 0.225 0.907 0.631
Rb 0.710 0.397 0.090
Rb 0.226 0.625 0.858
Rb 0.925 0.630 0.052
Rb 0.357 0.334 0.915
Rb 0.018 0.153 0.161
Rb 0.530 0.417 0.307
Rb 0.689 0.675 0.848
Rb 0.201 0.391 0.119
Sr 0.205 0.835 0.243
Sr 0.717 0.977 0.182
Sr 0.736 0.696 0.444
Sr 0.237 0.317 0.534
Sr 0.784 0.416 0.512
Sr 0.284 0.589 0.504
Sr 0.134 0.126 0.792
Sr 0.600 0.240 0.702
Sr 0.112 0.407 0.696
Sr 0.661 0.499 0.683
Sr 0.746 0.194 0.947
Sr 0.267 0.805 0.030
Sr 0.827 0.906 0.016
Sr 0.312 0.058 0.026
Sr 0.169 0.600 0.263
Sr 0.635 0.717 0.201
As 0.479 0.701 0.630
As 0.010 0.879 0.835
As 0.452 0.123 0.572
As 0.931 0.916 0.385
As 0.496 0.176 0.149
As 0.007 0.375 0.337
As 0.441 0.599 0.082
As 0.901 0.431 0.878
N 0.415 0.682 0.340
N 0.966 0.273 0.662
N 0.492 0.889 0.106
N 0.928 0.547 0.553
N 0.441 0.159 0.861
N 0.001 0.756 0.158
N 0.449 0.414 0.601
N 0.948 0.052 0.037
Rb has 3 or 4 As/N at 2.85–4.09 Å; Sr has 3 or 4 As/N at 2.44–3.53 Å.

The relaxation of S601 on the coarser k-mesh, printed by the script:
step   energy/eV  volume/Å³  force/(eV/Å)  pressure/GPa  cycles
   1  -782.61371    1461.11        0.0799        -0.007      13
   2  -782.58186   1432.061        0.0837         0.465      15
   3  -782.62708   1457.793        0.0202        -0.009      17

VASP's OSZICAR for S601, on the final 3×2×2 k-mesh:
       N       E                     dE             d eps       ncg     rms          rms(c)
DAV:   1    -0.783019187781E+03   -0.78302E+03   -0.13673E+01  5056   0.100E+01    0.595E+01
DAV:   2    -0.782845947284E+03    0.17324E+00   -0.10506E+00  7288   0.296E+00    0.316E+01
DAV:   3    -0.782835074457E+03    0.10873E-01   -0.35955E-01  8064   0.124E+00    0.141E+01
DAV:   4    -0.782839642308E+03   -0.45679E-02   -0.65426E-02  7792   0.625E-01    0.114E+01
DAV:   5    -0.782840714424E+03   -0.10721E-02   -0.35203E-02  7376   0.420E-01    0.364E+00
DAV:   6    -0.782838089230E+03    0.26252E-02   -0.20108E-02  7448   0.302E-01    0.930E-01
DAV:   7    -0.782838004686E+03    0.84543E-04   -0.20001E-03  6904   0.111E-01    0.504E-01
DAV:   8    -0.782838042911E+03   -0.38224E-04   -0.59558E-04  5728   0.534E-02    0.152E-01
DAV:   9    -0.782838039815E+03    0.30951E-05   -0.10764E-04  4584   0.320E-02
   1 F= -.78283804E+03 E0= -.78283804E+03  d E =-.165252E-25

S1021, as DFT relaxed it:
P-1; a 7.480, b 7.521, c 12.969, α 82.4, β 82.1, γ 85.4
Rb 2i 0.991 0.266 0.998
Rb 2i 0.221 0.441 0.187
Rb 2i 0.510 0.747 0.010
Rb 2i 0.272 0.018 0.805
Sr 2i 0.108 0.396 0.603
Sr 2i 0.350 0.705 0.358
Sr 2i 0.979 0.864 0.614
Sr 2i 0.532 0.809 0.595
As 2i 0.296 0.532 0.788
As 2i 0.202 0.962 0.172
N 2i 0.183 0.424 0.411
N 2i 0.268 0.926 0.487
Rb has 3 to 5 As/N at 2.86–4.00 Å; Sr has 3 or 4 As/N at 2.46–3.42 Å.

The relaxation of S1021 on the coarser k-mesh, printed by the script:
step   energy/eV  volume/Å³  force/(eV/Å)  pressure/GPa  cycles
   1  -390.88674    712.736        0.0644         0.091      11
   2  -390.87243    727.078        0.0639        -0.393      17
   3  -390.89424    714.831          0.01        -0.001      17

VASP's OSZICAR for S1021, on the final 3×3×2 k-mesh:
       N       E                     dE             d eps       ncg     rms          rms(c)
DAV:   1    -0.391276777500E+03   -0.39128E+03   -0.73198E+00  3140   0.957E+00    0.446E+01
DAV:   2    -0.391099890698E+03    0.17689E+00   -0.89006E-01  5392   0.379E+00    0.222E+01
DAV:   3    -0.391091019661E+03    0.88710E-02   -0.17243E-01  4772   0.156E+00    0.904E+00
DAV:   4    -0.391095416178E+03   -0.43965E-02   -0.39740E-02  4872   0.546E-01    0.604E+00
DAV:   5    -0.391096800551E+03   -0.13844E-02   -0.45491E-02  4720   0.696E-01    0.148E+00
DAV:   6    -0.391093853491E+03    0.29471E-02   -0.18170E-02  4928   0.381E-01    0.925E-01
DAV:   7    -0.391093722434E+03    0.13106E-03   -0.21149E-03  3936   0.128E-01    0.188E-01
DAV:   8    -0.391093730616E+03   -0.81819E-05   -0.34454E-04  4216   0.614E-02    0.875E-02
DAV:   9    -0.391093740960E+03   -0.10344E-04   -0.44695E-05  3512   0.322E-02    0.178E-01
DAV:  10    -0.391093743148E+03   -0.21883E-05   -0.12854E-05  2280   0.173E-02
   1 F= -.39109374E+03 E0= -.39109374E+03  d E =-.586437E-17

S547, as DFT relaxed it:
P21/c; a 10.033, b 7.024, c 11.380, α 90.0, β 114.3, γ 90.0
Rb 4e 0.336 0.777 0.907
Rb 4e 0.391 0.986 0.656
Sr 4e 0.001 0.994 0.650
Sr 4e 0.837 0.918 0.933
As 4e 0.715 0.738 0.141
N 4e 0.918 0.258 0.976
Rb has 4 As/N at 3.25–3.68 Å; Sr has 4 As/N at 2.50–3.43 Å.

The relaxation of S547 on the coarser k-mesh, printed by the script:
step   energy/eV  volume/Å³  force/(eV/Å)  pressure/GPa  cycles
   1  -391.38505    723.769        0.0583         0.111      11
   2  -391.38397    738.321        0.0632        -0.357      17
   3  -391.39578    730.798        0.0054        -0.001      19

VASP's OSZICAR for S547, on the final 4×3×3 k-mesh:
       N       E                     dE             d eps       ncg     rms          rms(c)
DAV:   1    -0.391527645533E+03   -0.39153E+03   -0.61354E+00  4586   0.918E+00    0.383E+01
DAV:   2    -0.391443804810E+03    0.83841E-01   -0.59433E-01  8024   0.376E+00    0.232E+01
DAV:   3    -0.391451407716E+03   -0.76029E-02   -0.16723E-01  6370   0.150E+00    0.580E+00
DAV:   4    -0.391452541541E+03   -0.11338E-02   -0.27428E-02  8216   0.493E-01    0.624E+00
DAV:   5    -0.391456554917E+03   -0.40134E-02   -0.16198E-02  7414   0.409E-01    0.171E+01
DAV:   6    -0.391451172660E+03    0.53823E-02   -0.40125E-02  6936   0.728E-01    0.686E-01
DAV:   7    -0.391451450784E+03   -0.27812E-03   -0.36220E-03  6566   0.147E-01    0.441E-01
DAV:   8    -0.391451425164E+03    0.25620E-04   -0.36011E-04  6584   0.794E-02    0.111E+00
DAV:   9    -0.391451416701E+03    0.84631E-05   -0.11217E-04  5284   0.400E-02    0.465E-01
DAV:  10    -0.391451411208E+03    0.54936E-05   -0.18350E-04  5568   0.422E-02    0.132E-01
DAV:  11    -0.391451411647E+03   -0.43963E-06   -0.16768E-05  3528   0.168E-02
   1 F= -.39145141E+03 E0= -.39145141E+03  d E =-.295638E-31

S7, as DFT relaxed it:
P1; a 7.557, b 15.190, c 16.794, α 83.2, β 82.8, γ 89.1
Rb 0.244 0.534 0.896
Rb 0.143 0.999 0.240
Rb 0.810 0.039 0.769
Rb 0.682 0.218 0.242
Rb 0.295 0.288 0.767
Rb 0.211 0.254 0.099
Rb 0.783 0.542 0.766
Rb 0.696 0.000 0.095
Rb 0.264 0.022 0.901
Rb 0.136 0.480 0.241
Rb 0.759 0.278 0.894
Rb 0.684 0.732 0.242
Rb 0.259 0.801 0.756
Rb 0.205 0.754 0.118
Rb 0.736 0.768 0.911
Rb 0.680 0.493 0.109
Sr 0.372 0.090 0.399
Sr 0.053 0.680 0.597
Sr 0.868 0.860 0.411
Sr 0.589 0.451 0.595
Sr 0.348 0.851 0.401
Sr 0.045 0.446 0.588
Sr 0.870 0.085 0.422
Sr 0.580 0.687 0.602
Sr 0.336 0.571 0.411
Sr 0.051 0.172 0.602
Sr 0.855 0.330 0.406
Sr 0.619 0.946 0.617
Sr 0.364 0.334 0.395
Sr 0.096 0.941 0.580
Sr 0.882 0.569 0.420
Sr 0.593 0.177 0.585
As 0.650 0.978 0.296
As 0.289 0.544 0.689
As 0.131 0.224 0.303
As 0.790 0.301 0.688
As 0.641 0.483 0.314
As 0.298 0.054 0.697
As 0.120 0.720 0.323
As 0.809 0.793 0.708
N 0.119 0.963 0.430
N 0.808 0.570 0.569
N 0.425 0.845 0.553
N 0.580 0.840 0.508
N 0.118 0.449 0.440
N 0.843 0.066 0.577
N 0.300 0.786 0.558
N 0.590 0.216 0.438
Rb has 1 to 6 As/N at 3.15–4.33 Å; Sr has 3 to 6 As/N at 2.37–3.50 Å; N–N contacts of 1.31 Å.

The relaxation of S7 on the coarser k-mesh, printed by the script:
step   energy/eV  volume/Å³  force/(eV/Å)  pressure/GPa  cycles
   1   -784.7235   1878.955        0.3653         0.092      12
   2  -784.72692   1916.761         0.367         -0.12      15
   3  -784.75381   1899.149        0.0271        -0.024      17

VASP's OSZICAR for S7, on the final 5×3×2 k-mesh:
       N       E                     dE             d eps       ncg     rms          rms(c)
DAV:   1    -0.785403235981E+03   -0.78540E+03   -0.14840E+01 10272   0.105E+01    0.521E+01
DAV:   2    -0.784916411523E+03    0.48682E+00   -0.30000E+00 13728   0.493E+00    0.325E+01
DAV:   3    -0.784934241910E+03   -0.17830E-01   -0.74318E-01 15488   0.189E+00    0.169E+01
DAV:   4    -0.784958454750E+03   -0.24213E-01   -0.20285E-01 15024   0.903E-01    0.123E+01
DAV:   5    -0.784950251779E+03    0.82030E-02   -0.19937E-01 14304   0.102E+00    0.739E+00
DAV:   6    -0.784943637518E+03    0.66143E-02   -0.42985E-02 13336   0.389E-01    0.208E+00
DAV:   7    -0.784941774859E+03    0.18627E-02   -0.19335E-02 14728   0.210E-01    0.129E+00
DAV:   8    -0.784941974265E+03   -0.19941E-03   -0.20007E-03 12920   0.111E-01    0.419E-01
DAV:   9    -0.784941726272E+03    0.24799E-03   -0.66395E-04 11128   0.688E-02    0.174E-01
DAV:  10    -0.784941745062E+03   -0.18790E-04   -0.59964E-04  9768   0.368E-02    0.602E-02
DAV:  11    -0.784941743245E+03    0.18176E-05   -0.37455E-05  7248   0.202E-02
   1 F= -.78494174E+03 E0= -.78492176E+03  d E =-.399580E-01

S9, as DFT relaxed it:
P-1; a 7.567, b 15.041, c 16.863, α 94.7, β 96.2, γ 91.0
Rb 2i 0.223 0.729 0.907
Rb 2i 0.311 0.259 0.225
Rb 2i 0.734 0.003 0.896
Rb 2i 0.784 0.039 0.234
Rb 2i 0.220 0.228 0.888
Rb 2i 0.318 0.751 0.241
Rb 2i 0.730 0.502 0.904
Rb 2i 0.803 0.542 0.237
Sr 2i 0.126 0.178 0.397
Sr 2i 0.421 0.594 0.622
Sr 2i 0.109 0.411 0.393
Sr 2i 0.408 0.815 0.583
Sr 2i 0.115 0.655 0.415
Sr 2i 0.421 0.099 0.600
Sr 2i 0.117 0.900 0.396
Sr 2i 0.410 0.331 0.572
As 2i 0.828 0.272 0.295
As 2i 0.341 0.033 0.309
As 2i 0.822 0.771 0.316
As 2i 0.325 0.536 0.297
N 2i 0.352 0.299 0.421
N 2i 0.167 0.535 0.516
N 2i 0.350 0.794 0.434
N 2i 0.866 0.529 0.446
Rb has 1 to 5 As/N at 3.25–4.28 Å; Sr has 3 to 7 As/N at 2.45–3.34 Å; N–N contacts of 1.24 Å.

The relaxation of S9 on the coarser k-mesh, printed by the script:
step   energy/eV  volume/Å³  force/(eV/Å)  pressure/GPa  cycles
   1  -784.96541   1881.406        0.5882         0.089      16
   2   -784.9709   1919.274        0.5495        -0.126      18
   3  -785.02111       1906        0.1519         -0.04      16
   4  -785.02465    1900.04        0.1326         0.016      19
   5  -785.02578   1900.973         0.031         0.021      22

VASP's OSZICAR for S9, on the final 5×3×2 k-mesh:
       N       E                     dE             d eps       ncg     rms          rms(c)
DAV:   1    -0.789144127444E+03   -0.78914E+03   -0.24651E+01 11088   0.112E+01    0.521E+01
DAV:   2    -0.788051023894E+03    0.10931E+01   -0.38387E+01 14960   0.112E+01    0.358E+01
DAV:   3    -0.787859769931E+03    0.19125E+00   -0.20971E+01 13520   0.649E+00    0.243E+01
DAV:   4    -0.785320061927E+03    0.25397E+01   -0.52044E+00 12048   0.590E+00    0.166E+01
DAV:   5    -0.785394956105E+03   -0.74894E-01   -0.95165E-01 13032   0.217E+00    0.166E+01
DAV:   6    -0.785418579376E+03   -0.23623E-01   -0.18504E-01 15960   0.719E-01    0.188E+01
DAV:   7    -0.785360165459E+03    0.58414E-01   -0.16836E-01 14064   0.853E-01    0.158E+01
DAV:   8    -0.785232070728E+03    0.12809E+00   -0.12783E-01 12816   0.696E-01    0.112E+01
DAV:   9    -0.785237803344E+03   -0.57326E-02   -0.46273E-02 13080   0.423E-01    0.930E+00
DAV:  10    -0.785212520339E+03    0.25283E-01   -0.14499E-02 13464   0.249E-01    0.806E+00
DAV:  11    -0.785195671925E+03    0.16848E-01   -0.12500E-02 12712   0.200E-01    0.629E+00
DAV:  12    -0.785191788563E+03    0.38834E-02   -0.36511E-03 12320   0.963E-02    0.577E+00
DAV:  13    -0.785185279276E+03    0.65093E-02   -0.32812E-03 12208   0.113E-01    0.468E+00
DAV:  14    -0.785179584896E+03    0.56944E-02   -0.59541E-03 12336   0.152E-01    0.312E+00
DAV:  15    -0.785178994549E+03    0.59035E-03   -0.95996E-04 12152   0.562E-02    0.284E+00
DAV:  16    -0.785177444363E+03    0.15502E-02   -0.10144E-03 12000   0.627E-02    0.220E+00
DAV:  17    -0.785176396785E+03    0.10476E-02   -0.92039E-04 12248   0.582E-02    0.142E+00
DAV:  18    -0.785175770195E+03    0.62659E-03   -0.57837E-04 12024   0.481E-02    0.982E-01
DAV:  19    -0.785175506102E+03    0.26409E-03   -0.25382E-04 11000   0.311E-02    0.513E-01
DAV:  20    -0.785175377830E+03    0.12827E-03   -0.13362E-04  8824   0.250E-02    0.334E-01
DAV:  21    -0.785175328159E+03    0.49671E-04   -0.10124E-04  8960   0.237E-02    0.152E-01
DAV:  22    -0.785175321005E+03    0.71540E-05   -0.19759E-05  7424   0.160E-02
   1 F= -.78517532E+03 E0= -.78515569E+03  d E =-.392601E-01

S10, as DFT relaxed it:
P1; a 7.544, b 15.126, c 16.969, α 83.4, β 83.4, γ 89.4
Rb 0.270 0.531 0.889
Rb 0.168 0.986 0.237
Rb 0.860 0.038 0.763
Rb 0.711 0.218 0.236
Rb 0.299 0.295 0.767
Rb 0.237 0.249 0.110
Rb 0.807 0.525 0.760
Rb 0.722 0.991 0.098
Rb 0.309 0.023 0.890
Rb 0.173 0.484 0.238
Rb 0.775 0.266 0.903
Rb 0.719 0.724 0.232
Rb 0.310 0.795 0.749
Rb 0.242 0.747 0.108
Rb 0.779 0.766 0.900
Rb 0.714 0.491 0.097
Sr 0.382 0.070 0.402
Sr 0.086 0.672 0.601
Sr 0.896 0.850 0.409
Sr 0.630 0.428 0.591
Sr 0.379 0.840 0.399
Sr 0.086 0.445 0.581
Sr 0.918 0.074 0.421
Sr 0.615 0.677 0.598
Sr 0.370 0.575 0.404
Sr 0.095 0.175 0.594
Sr 0.892 0.348 0.405
Sr 0.654 0.945 0.608
Sr 0.399 0.347 0.401
Sr 0.128 0.934 0.579
Sr 0.909 0.573 0.417
Sr 0.639 0.185 0.597
As 0.677 0.979 0.300
As 0.331 0.536 0.687
As 0.168 0.219 0.316
As 0.861 0.296 0.702
As 0.672 0.489 0.297
As 0.338 0.050 0.687
As 0.150 0.720 0.312
As 0.846 0.794 0.701
N 0.151 0.954 0.427
N 0.848 0.565 0.564
N 0.458 0.838 0.549
N 0.611 0.833 0.504
N 0.147 0.456 0.432
N 0.880 0.068 0.568
N 0.331 0.778 0.554
N 0.615 0.312 0.497
Rb has 1 to 6 As/N at 3.19–4.34 Å; Sr has 3 to 6 As/N at 2.42–3.37 Å; N–N contacts of 1.31 Å.

The relaxation of S10 on the coarser k-mesh, printed by the script:
step   energy/eV  volume/Å³  force/(eV/Å)  pressure/GPa  cycles
   1  -784.80718   1887.025         0.344         0.087      12
   2  -784.81513   1924.999        0.3501        -0.131      16
   3  -784.83452   1910.612        0.0374        -0.007      19

VASP's OSZICAR for S10, on the final 5×3×2 k-mesh:
       N       E                     dE             d eps       ncg     rms          rms(c)
DAV:   1    -0.784895044046E+03   -0.78490E+03   -0.13087E+01 10152   0.102E+01    0.540E+01
DAV:   2    -0.784874299477E+03    0.20745E-01   -0.96521E-01 15024   0.280E+00    0.322E+01
DAV:   3    -0.784870068026E+03    0.42315E-02   -0.43163E-01 16200   0.149E+00    0.164E+01
DAV:   4    -0.784878290659E+03   -0.82226E-02   -0.60385E-02 14656   0.588E-01    0.127E+01
DAV:   5    -0.784873594603E+03    0.46961E-02   -0.51059E-02 14408   0.628E-01    0.300E+00
DAV:   6    -0.784872299259E+03    0.12953E-02   -0.12614E-02 14048   0.270E-01    0.116E+00
DAV:   7    -0.784872496592E+03   -0.19733E-03   -0.35572E-03 14832   0.115E-01    0.215E-01
DAV:   8    -0.784872468661E+03    0.27931E-04   -0.58777E-04 14120   0.671E-02    0.165E-01
DAV:   9    -0.784872482534E+03   -0.13873E-04   -0.15623E-04  8944   0.311E-02    0.612E-02
DAV:  10    -0.784872478872E+03    0.36621E-05   -0.45100E-05  7816   0.216E-02
   1 F= -.78487248E+03 E0= -.78485168E+03  d E =-.415886E-01

S14, as DFT relaxed it:
C2/m; a 24.608, b 5.189, c 12.695, α 90.0, β 91.4, γ 90.0
Rb 4i 0.866 0.000 0.244
Rb 4i 0.780 0.000 0.907
Rb 4i 0.886 0.500 0.761
Rb 4i 0.766 0.500 0.593
Sr 4i 0.526 0.000 0.832
Sr 4i 0.569 0.500 0.010
Sr 4i 0.518 0.500 0.334
Sr 4i 0.571 0.000 0.506
As 4i 0.858 0.500 0.038
As 4i 0.859 0.000 0.560
N 4i 0.504 0.500 0.858
N 4i 0.999 0.500 0.359
Rb has 3 or 4 As/N at 3.24–4.01 Å; Sr has 4 As/N at 2.47–3.30 Å.

The relaxation of S14 on the coarser k-mesh, printed by the script:
step   energy/eV  volume/Å³  force/(eV/Å)  pressure/GPa  cycles
   1  -392.19693     810.89        0.0596         0.014      14
   2  -392.17545    794.772        0.0579         0.475      16
   3  -392.20532    810.329        0.0207         0.012      16

VASP's OSZICAR for S14, on the final 5×2×2 k-mesh:
       N       E                     dE             d eps       ncg     rms          rms(c)
DAV:   1    -0.392531257025E+03   -0.39253E+03   -0.68157E+00  3818   0.935E+00    0.392E+01
DAV:   2    -0.392339493386E+03    0.19176E+00   -0.75244E-01  6048   0.375E+00    0.220E+01
DAV:   3    -0.392344770540E+03   -0.52772E-02   -0.31968E-01  5460   0.140E+00    0.994E+00
DAV:   4    -0.392339225336E+03    0.55452E-02   -0.60798E-02  6336   0.859E-01    0.807E+00
DAV:   5    -0.392340825346E+03   -0.16000E-02   -0.12050E-02  5818   0.372E-01    0.329E+00
DAV:   6    -0.392338337322E+03    0.24880E-02   -0.18307E-02  5432   0.390E-01    0.738E-01
DAV:   7    -0.392338372245E+03   -0.34922E-04   -0.18041E-03  5536   0.131E-01    0.297E-01
DAV:   8    -0.392338408212E+03   -0.35967E-04   -0.40359E-04  5104   0.540E-02    0.148E-01
DAV:   9    -0.392338401476E+03    0.67353E-05   -0.12048E-04  3728   0.346E-02    0.396E-02
DAV:  10    -0.392338408335E+03   -0.68588E-05   -0.20036E-05  2952   0.181E-02
   1 F= -.39233841E+03 E0= -.39233841E+03  d E =-.279022E-09

SrN, as DFT relaxed it:
C2/m; a 13.469, b 3.750, c 6.701, α 90.0, β 94.6, γ 90.0
Sr 4i 0.354 0.000 0.093
Sr 4i 0.151 0.000 0.392
N 4i 0.022 0.000 0.082
N 4i 0.247 0.000 0.749
Sr has 4 or 7 N at 2.55–2.95 Å; N–N contacts of 1.21 Å.

The relaxation of SrN on the coarser k-mesh, printed by the script:
step   energy/eV  volume/Å³  force/(eV/Å)  pressure/GPa  cycles
   1  -119.75114    171.915        0.2269        -0.955       9
   2   -119.7482    168.486        0.5045        -0.759      14
   3  -119.78061    168.172        0.0679         0.347      11
   4  -119.78264    168.359        0.0224         0.112      13
   5  -119.78284    168.695        0.0141         0.016      13

VASP's OSZICAR for SrN, on the final 9×5×5 k-mesh:
       N       E                     dE             d eps       ncg     rms          rms(c)
DAV:   1    -0.119944120121E+03   -0.11994E+03   -0.28271E+00 11712   0.112E+01    0.302E+01
DAV:   2    -0.119792674498E+03    0.15145E+00   -0.93352E-01 13764   0.470E+00    0.153E+01
DAV:   3    -0.119812452705E+03   -0.19778E-01   -0.41706E-01 13820   0.315E+00    0.433E+00
DAV:   4    -0.119781313076E+03    0.31140E-01   -0.19932E-01 15172   0.198E+00    0.658E-01
DAV:   5    -0.119780646408E+03    0.66667E-03   -0.12471E-02 13100   0.663E-01    0.443E-01
DAV:   6    -0.119780698375E+03   -0.51967E-04   -0.15055E-03 13868   0.249E-01    0.351E-01
DAV:   7    -0.119780687187E+03    0.11188E-04   -0.40159E-04 14068   0.104E-01    0.148E-01
DAV:   8    -0.119780682696E+03    0.44910E-05   -0.88910E-05 13916   0.521E-02    0.422E-02
DAV:   9    -0.119780682725E+03   -0.29068E-07   -0.49679E-06  9772   0.176E-02
   1 F= -.11978068E+03 E0= -.11976992E+03  d E =-.215210E-01

Sr2N, as DFT relaxed it:
R-3m; a 3.819, b 3.819, c 20.866, α 90.0, β 90.0, γ 120.0
Sr 6c 0.000 0.000 0.268
N 3a 0.000 0.000 0.000
Sr has 3 N at 2.59 Å.

The relaxation of Sr2N on the coarser k-mesh, printed by the script:
step  energy/eV  volume/Å³  force/(eV/Å)  pressure/GPa  cycles
   1  -50.24363     87.707        0.1722        -0.389      22
   2  -50.24436     89.464        0.0996        -0.635      13
   3  -50.24726     87.852        0.0149         0.079      13

VASP's OSZICAR for Sr2N, on the final 10×10×5 k-mesh:
       N       E                     dE             d eps       ncg     rms          rms(c)
DAV:   1     0.168522552496E+03    0.16852E+03   -0.12609E+04 10088   0.101E+03
DAV:   2    -0.517222842344E+02   -0.22024E+03   -0.20529E+03 15208   0.291E+02
DAV:   3    -0.694929646999E+02   -0.17771E+02   -0.17622E+02 14022   0.798E+01
DAV:   4    -0.700187903565E+02   -0.52583E+00   -0.52511E+00 14742   0.161E+01
DAV:   5    -0.700302105073E+02   -0.11420E-01   -0.11418E-01 13588   0.163E+00
DAV:   6    -0.700304564968E+02   -0.24599E-03   -0.24597E-03 15114   0.275E-01    0.162E+01
DAV:   7    -0.516301565382E+02    0.18400E+02   -0.71028E+00 14766   0.175E+01    0.137E+01
DAV:   8    -0.501791158327E+02    0.14510E+01   -0.93404E+00 14696   0.143E+01    0.118E+01
DAV:   9    -0.504679854607E+02   -0.28887E+00   -0.12044E+00 14770   0.701E+00    0.406E+00
DAV:  10    -0.502344464083E+02    0.23354E+00   -0.47915E-01 13184   0.331E+00    0.144E+00
DAV:  11    -0.502503817107E+02   -0.15935E-01   -0.16978E-01 12788   0.172E+00    0.131E+00
DAV:  12    -0.502562070677E+02   -0.58254E-02   -0.84545E-02 13804   0.249E+00    0.943E-01
DAV:  13    -0.502578572956E+02   -0.16502E-02   -0.12484E-02 12158   0.608E-01    0.224E-01
DAV:  14    -0.502577668819E+02    0.90414E-04   -0.43000E-03 14342   0.349E-01    0.152E-01
DAV:  15    -0.502577956596E+02   -0.28778E-04   -0.85888E-04 14468   0.160E-01    0.565E-02
DAV:  16    -0.502578926360E+02   -0.96976E-04   -0.18925E-04 10784   0.816E-02    0.370E-02
DAV:  17    -0.502578912562E+02    0.13798E-05   -0.85149E-06 13256   0.226E-02    0.194E-02
DAV:  18    -0.502578907388E+02    0.51741E-06   -0.10915E-05 11020   0.163E-02    0.787E-03
DAV:  19    -0.502578915388E+02   -0.80002E-06   -0.34366E-06  9944   0.111E-02
   1 F= -.50257892E+02 E0= -.50254876E+02  d E =-.603030E-02  mag=     0.0113

Sr3N2, as DFT relaxed it:
Ia-3; a 12.212, b 12.212, c 12.212, α 90.0, β 90.0, γ 90.0
Sr 48e 0.360 0.633 0.905
N 24d 0.207 0.000 0.750
N 8a 0.000 0.000 0.500
Sr has 4 N at 2.61–2.64 Å.

The relaxation of Sr3N2 on the coarser k-mesh, printed by the script:
step   energy/eV  volume/Å³  force/(eV/Å)  pressure/GPa  cycles
   1  -641.49139    923.493        0.0746        -0.776      12
   2  -641.51723    905.146        0.0789         0.355      16
   3   -641.5343    910.551        0.0081         0.005      15

VASP's OSZICAR for Sr3N2, on the final 3×3×3 k-mesh:
       N       E                     dE             d eps       ncg     rms          rms(c)
DAV:   1    -0.644957700672E+03   -0.64496E+03   -0.47911E+01  2368   0.207E+01    0.574E+01
DAV:   2    -0.642232260711E+03    0.27254E+01   -0.33922E+01  2264   0.110E+01    0.475E+01
DAV:   3    -0.641910266438E+03    0.32199E+00   -0.10089E+01  2352   0.691E+00    0.780E+00
DAV:   4    -0.641539494726E+03    0.37077E+00   -0.13941E+00  2344   0.300E+00    0.371E+00
DAV:   5    -0.641541608499E+03   -0.21138E-02   -0.15441E-01  2048   0.724E-01    0.558E-01
DAV:   6    -0.641541606883E+03    0.16158E-05   -0.16898E-02  2224   0.409E-01    0.430E-01
DAV:   7    -0.641541149521E+03    0.45736E-03   -0.30330E-03  2584   0.197E-01    0.284E-01
DAV:   8    -0.641541140306E+03    0.92152E-05   -0.97640E-04  1936   0.604E-02    0.560E-02
DAV:   9    -0.641541120780E+03    0.19526E-04   -0.98170E-05  1912   0.351E-02    0.559E-02
DAV:  10    -0.641541123896E+03   -0.31158E-05   -0.14413E-05  1152   0.156E-02
   1 F= -.64154112E+03 E0= -.64154112E+03  d E =-.670158E-20

Rb3As, as DFT relaxed it:
P63/mmc; a 6.028, b 6.028, c 10.631, α 90.0, β 90.0, γ 120.0
Rb 4f 0.333 0.667 0.582
Rb 2b 0.000 0.000 0.750
As 2c 0.667 0.333 0.750
Rb has 3 or 4 As at 3.48–3.91 Å.

The relaxation of Rb3As on the coarser k-mesh, printed by the script:
step   energy/eV  volume/Å³  force/(eV/Å)  pressure/GPa  cycles
   1  -127.07433    343.107        0.0331        -0.304      10
   2  -127.08253    336.291        0.0357        -0.048      14
   3  -127.08401    334.504         0.002        -0.001      15

VASP's OSZICAR for Rb3As, on the final 5×5×2 k-mesh:
       N       E                     dE             d eps       ncg     rms          rms(c)
DAV:   1    -0.127085282222E+03   -0.12709E+03   -0.19556E+00  1312   0.780E+00    0.630E+00
DAV:   2    -0.127093259841E+03   -0.79776E-02   -0.13160E-01  2096   0.174E+00    0.922E+00
DAV:   3    -0.127094818990E+03   -0.15591E-02   -0.76818E-03  1520   0.325E-01    0.975E+00
DAV:   4    -0.127096839587E+03   -0.20206E-02   -0.97369E-03  1912   0.366E-01    0.199E+00
DAV:   5    -0.127098171761E+03   -0.13322E-02   -0.22468E-03  1392   0.254E-01    0.619E+00
DAV:   6    -0.127097837120E+03    0.33464E-03   -0.43846E-04  1976   0.858E-02    0.507E+00
DAV:   7    -0.127097656961E+03    0.18016E-03   -0.19742E-04  1688   0.445E-02    0.390E+00
DAV:   8    -0.127097508147E+03    0.14881E-03   -0.24430E-04  1600   0.604E-02    0.273E+00
DAV:   9    -0.127097340159E+03    0.16799E-03   -0.76955E-04  1600   0.104E-01    0.322E-01
DAV:  10    -0.127097336590E+03    0.35690E-05   -0.26971E-05  1392   0.241E-02    0.588E-02
DAV:  11    -0.127097335589E+03    0.10014E-05   -0.13161E-05  1080   0.121E-02
   1 F= -.12709734E+03 E0= -.12709734E+03  d E =-.104591E-05

RbN3, as DFT relaxed it:
I4/mcm; a 6.257, b 6.257, c 7.348, α 90.0, β 90.0, γ 90.0
Rb 4a 0.000 0.000 0.750
N 4d 0.500 0.000 0.000
N 8h 0.633 0.133 0.000
Rb has 16 N at 3.06–3.63 Å; N–N contacts of 1.18 Å.

The relaxation of RbN3 on the coarser k-mesh, printed by the script:
step  energy/eV  volume/Å³  force/(eV/Å)  pressure/GPa  cycles
   1  -87.54961        150        0.1512        -0.665       8
   2  -87.56209    147.018          0.16        -0.248      11
   3  -87.56661    143.819        0.0102        -0.011      10

VASP's OSZICAR for RbN3, on the final 5×5×5 k-mesh:
       N       E                     dE             d eps       ncg     rms          rms(c)
DAV:   1    -0.875604066964E+02   -0.87560E+02   -0.10522E+00  1832   0.120E+01    0.763E+00
DAV:   2    -0.875660992027E+02   -0.56925E-02   -0.82692E-02  2752   0.162E+00    0.138E+00
DAV:   3    -0.875665393931E+02   -0.44019E-03   -0.64932E-03  2808   0.479E-01    0.332E+00
DAV:   4    -0.875668598960E+02   -0.32050E-03   -0.33637E-03  2080   0.458E-01    0.564E-01
DAV:   5    -0.875669667204E+02   -0.10682E-03   -0.68501E-04  1952   0.215E-01    0.985E-01
DAV:   6    -0.875669777129E+02   -0.10992E-04   -0.15140E-04  2776   0.497E-02    0.234E-01
DAV:   7    -0.875669799835E+02   -0.22706E-05   -0.31459E-06  1584   0.155E-02
   1 F= -.87566980E+02 E0= -.87566980E+02  d E =-.855912E-19

Sr4As3, as DFT relaxed it:
Pbam; a 12.153, b 12.761, c 10.961, α 90.0, β 90.0, γ 90.0
Sr 4g 0.602 0.793 0.000
Sr 8i 0.405 0.764 0.724
Sr 4g 0.774 0.578 0.000
Sr 8i 0.674 0.933 0.678
Sr 4h 0.124 0.866 0.500
Sr 4e 0.000 0.000 0.816
As 4f 0.500 0.000 0.884
As 4h 0.864 0.886 0.500
As 8i 0.837 0.177 0.234
As 4h 0.462 0.908 0.500
As 4g 0.861 0.858 0.000
Sr has 4 to 6 As at 3.00–3.72 Å; As–As contacts of 2.52–2.54 Å.

The relaxation of Sr4As3 on the coarser k-mesh, printed by the script:
step    energy/eV  volume/Å³  force/(eV/Å)  pressure/GPa  cycles
   1  -1045.08907   1732.109        0.0956        -0.736       9
   2   -1045.1761   1697.687        0.1011        -0.009      23
   3  -1045.20786   1695.317        0.0198         0.009      16
   4  -1045.31832   1695.317        0.2235         0.059       8
   5  -1045.26202   1729.442        0.2186         -0.66      12
   6  -1045.36788   1699.884        0.0277        -0.003      14

VASP's OSZICAR for Sr4As3, on the final 2×2×2 k-mesh:
       N       E                     dE             d eps       ncg     rms          rms(c)
DAV:   1    -0.104536653102E+04   -0.10454E+04   -0.19993E+01  7230   0.127E+01    0.636E+01
DAV:   2    -0.104537478011E+04   -0.82491E-02   -0.74990E-01  8710   0.229E+00    0.389E+01
DAV:   3    -0.104537714756E+04   -0.23674E-02   -0.39899E-01  8250   0.169E+00    0.857E+00
DAV:   4    -0.104536784061E+04    0.93070E-02   -0.73376E-02  8810   0.708E-01    0.197E+00
DAV:   5    -0.104536793301E+04   -0.92404E-04   -0.75283E-03  8550   0.276E-01    0.387E-01
DAV:   6    -0.104536794487E+04   -0.11859E-04   -0.10293E-03  8920   0.804E-02    0.511E-01
DAV:   7    -0.104536786098E+04    0.83892E-04   -0.30259E-04  7220   0.426E-02    0.112E-01
DAV:   8    -0.104536786590E+04   -0.49184E-05   -0.29356E-05  4510   0.154E-02
   1 F= -.10453679E+04 E0= -.10453679E+04  d E =-.423366E-16
